# Thermal conductivity of the lattice: KRbNb3TlO9, polymorph S1475

The nominal charges in KRbNb3TlO9 are K +1, Rb +1, Nb +5, Tl +1 and O -2.

Thermal conductivity of the lattice of polymorph S1475, from three-phonon and isotope scattering in the learned potential (phono3py, relaxation times, with the terms between branches)
| T (K) | Mean over directions (W/(m K)) | Share from coherence between branches |
| --- | --- | --- |
| 100 | 2.67 | 6% |
| 200 | 1.74 | 22% |
| 300 | 1.49 | 36% |
| 600 | 1.21 | 58% |
| 900 | 1.10 | 68% |

At 300 K, in W/(m K)
| Mean | Error bar | Along a | Along b | Along c | Mean with 30 nm grains |
| --- | --- | --- | --- | --- | --- |
| 1.5 | ±0.4 | 1.88 | 1.02 | 1.56 | 1.24 |

Sources of the error bar of S1475, added in quadrature
| Source | Arithmetic | Change (W/(m K)) |
| --- | --- | --- |
| Mesh, carried on to an endless one | (1.490 − 1.279)/(∛(192/60) − 1) | 0.446 |
| Range of the constants | 1.235 − 1.279 | −0.044 |

Diffusivity κ/C and effusivity √(κC) of S1475, from the mean conductivity and the harmonic heat capacity
| T (K) | κ (W/(m K)) | C (MJ/(m³ K)) | Diffusivity (mm²/s) | Effusivity (W √s/(m² K)) |
| --- | --- | --- | --- | --- |
| 100 | 2.67 | 1.03 | 2.58 | 1660 |
| 300 | 1.49 | 2.06 | 0.723 | 1750 |
| 600 | 1.21 | 2.45 | 0.495 | 1720 |

The modes of S1475 at 300 K, with medians weighted by the heat carried as particles
| Median frequency (THz) | Speed (km/s) | Lifetime (ps) | Mean free path (nm) |
| --- | --- | --- | --- |
| 1.8 | 1.85 | 4.0 | 3.9 |

Anharmonicity of S1475
| T (K) | Width ÷ frequency, capped at 100%, mean by heat capacity | Heat capacity in overdamped modes | Anharmonic share of the rms force |
| --- | --- | --- | --- |
| 100 | 0.8% | 0.0% | 18% |
| 300 | 2.9% | 0.0% | 24% |
| 600 | 5.7% | 0.0% | 31% |

Limits and warnings
The bar is the mean's alone, and covers the mesh and the range of the third-order constants, but those constants weren't tested against DFT for S1475. It doesn't cover the harmonic supercell's size, four-phonon scattering, the shift of frequencies with temperature or defects, which may matter more.
In S1475 a coarser mesh changes the value at 300 K by −14%, so it isn't converged to better than that.
With the force constants interpolated between the supercell's own wave vectors, S1475 has imaginary modes down to 0.34i THz, which are left out of any sum that meets them. At q = (−1/34, −1/17, 4/17) in the conventional cell's reciprocal axes, interpolation gives 0.34i THz, and a supercell that holds that wave vector gives 0.42 THz. So that mode is an artefact of the interpolation. False softness tends to overstate the atoms' thermal motion, and makes other values that hang on the lowest modes less sure.
For K in S1475 47% of the rms force isn't harmonic at 600 K, so that element's motion is rough from there.
No separate long-range electric term is added to the phonons, so the splitting of longitudinal from transverse optical modes is missing at Γ and rough near it.
The values are for a perfect crystal, and assume that the phase survives at each temperature.

Wall time and hardware
The test of anharmonicity, the third-order constants and phono3py's three runs, in the learned potential, for S1475 (30 atoms in the cell): 663 s on one H100 and 20 CPU cores, both shared with up to five other calculations.


The mesh misses the longest sound waves, which its part of the bar doesn't cover. In other structures that left the conductivity
  too low as a rule, most of all when cold.